# Phonons of KVO3 in DFT: K4TaNbVSbO12

Calculated with VASP (r²SCAN+rVV10) and phonopy.

## The displacements

| Run | Atom | Displacement (Å) | Energy above the undisplaced cell (meV) | Restoring force over displacement (eV/Å²) | Electronic steps |
| --- | --- | --- | --- | --- | --- |
| 1 | O 1 | −0.0175 0.0000 −0.0096 | 1.33 | 8.986 | 13 |
| 2 | O 1 | 0.0000 −0.0177 0.0094 | 5.27 | 26.993 | 13 |
| 3 | O 17 | −0.0175 0.0000 −0.0096 | 5.77 | 32.010 | 13 |
| 4 | O 17 | 0.0000 −0.0177 0.0094 | 0.68 | 4.911 | 13 |
| 5 | O 33 | −0.0175 0.0000 −0.0096 | 1.99 | 12.744 | 13 |
| 6 | O 33 | 0.0000 −0.0177 0.0094 | 0.62 | 5.038 | 13 |
| 7 | K 49 | −0.0175 0.0000 −0.0096 | 0.13 | 2.583 | 13 |
| 8 | K 49 | 0.0000 −0.0177 0.0094 | 0.33 | 3.320 | 13 |
| 9 | V 65 | −0.0175 0.0000 −0.0096 | 10.25 | 53.791 | 13 |
| 10 | V 65 | 0.0000 −0.0177 0.0094 | 9.91 | 51.909 | 13 |
| 11 | O 1 | 0.0175 0.0000 0.0096 | 1.45 | 8.843 | 13 |
| 12 | O 1 | 0.0000 0.0177 −0.0094 | 5.14 | 29.032 | 13 |
| 13 | O 17 | 0.0175 0.0000 0.0096 | 5.75 | 29.540 | 13 |
| 14 | O 17 | 0.0000 0.0177 −0.0094 | 0.49 | 4.854 | 13 |
| 15 | O 33 | 0.0175 0.0000 0.0096 | 2.24 | 12.302 | 13 |
| 16 | K 49 | 0.0175 0.0000 0.0096 | 0.12 | 2.576 | 13 |
| 17 | K 49 | 0.0000 0.0177 −0.0094 | 0.18 | 3.100 | 13 |
| 18 | V 65 | 0.0175 0.0000 0.0096 | 10.02 | 51.465 | 13 |
| 19 | V 65 | 0.0000 0.0177 −0.0094 | 9.90 | 51.061 | 13 |
| 20 | O 33 | 0.0000 0.0177 −0.0094 | 0.61 | 5.037 | 13 |

## The run that the report quotes

```
DAV:   7    -0.866340382593E+03    0.18197E-02   -0.10925E-02  1520   0.951E-01    0.220E-01
DAV:   8    -0.866340444833E+03   -0.62240E-04   -0.28705E-03  1552   0.328E-01    0.158E-01
DAV:   9    -0.866340514935E+03   -0.70102E-04   -0.66807E-04  1536   0.189E-01    0.113E-01
DAV:  10    -0.866340536167E+03   -0.21233E-04   -0.39564E-04  1448   0.163E-01    0.629E-02
DAV:  11    -0.866340495972E+03    0.40196E-04   -0.11706E-04  1368   0.906E-02    0.270E-02
DAV:  12    -0.866340493550E+03    0.24216E-05   -0.74196E-05  1240   0.376E-02    0.817E-03
DAV:  13    -0.866340493651E+03   -0.10084E-06   -0.15014E-05   944   0.284E-02
   1 F= -.86634049E+03 E0= -.86634049E+03  d E =-.636460E-13
```

```
  FREE ENERGIE OF THE ION-ELECTRON SYSTEM (eV)
  ---------------------------------------------------
  free  energy   TOTEN  =      -866.34049365 eV

  energy  without entropy=     -866.34049365  energy(sigma->0) =     -866.34049365
 POSITION                                       TOTAL-FORCE (eV/Angst)
 -----------------------------------------------------------------------------------
     -0.51305     -5.10178      7.01862        -0.008130      0.007679     -0.004367
     -5.62362     -5.10178      7.01862        -0.003456      0.008543      0.000079
     -0.51305     -5.10178     12.63352        -0.004035      0.010811      0.002857
     -5.62362     -5.10178      1.40372        -0.002515      0.012160     -0.000081
     -0.51305     -0.18636      9.82607        -0.013827      0.005786      0.003870
     -5.62362     -0.18636     -1.40373        -0.001193     -0.011502      0.001599
     -0.51305     -0.18636      4.21117        -0.008545     -0.014710      0.002668
     -5.62362     -0.18636      4.21117        -0.003698     -0.009633     -0.001609
     -4.59752     -5.47451      9.82607         0.002488     -0.012535     -0.000878
     -9.70808     -5.47451     -1.40372         0.001351     -0.018468      0.002179
     -4.59752     -5.47451      4.21118         0.005808     -0.010267      0.000813
     -9.70808     -5.47451      4.21118         0.012289      0.006626      0.001832
     -4.59752    -10.38992      7.01863         0.015151      0.007467     -0.000302
     -9.70808    -10.38992      7.01863         0.004452      0.009355      0.002116
     -4.59752    -10.38992     12.63353         0.007063      0.006098      0.000242
     -9.70808    -10.38992      1.40373        -0.180168      0.214840     -0.033006
     -3.32185     -3.70754      7.01863        -0.006322      0.002565     -0.000117
     -8.43241     -3.70754      7.01862        -0.009103      0.004440      0.001038
     -3.32185     -3.70754      1.40372        -0.005978      0.006483      0.000459
     -8.43241     -3.70754      1.40372        -0.009464      0.006751     -0.000865
     -3.32185     -1.58060      9.82607        -0.004109     -0.002351      0.001621
     -8.43241     -1.58060     -1.40373        -0.007375     -0.007375      0.002260
     -3.32185     -1.58060      4.21117        -0.005664     -0.003833     -0.001751
     -8.43241     -1.58060      4.21117        -0.012588     -0.006119     -0.001676
     -1.78872     -6.86874      9.82607        -0.017637     -0.005980     -0.001556
     -6.89928     -6.86874      9.82607         0.007613     -0.005523     -0.001457
     -1.78872     -6.86874      4.21117         0.002081     -0.009992      0.005660
     -6.89928     -6.86874      4.21117         0.017537     -0.004524      0.002137
     -1.78872     -8.99568      7.01862        -0.656970     -0.049336     -0.031663
     -6.89928     -8.99568      7.01862         0.015034      0.005418      0.001102
     -1.78872     -8.99568     12.63352         0.004116      0.005119      0.002072
     -6.89928     -8.99568      1.40372         0.030640      0.005736     -0.002104
     -4.66739     -7.93221      8.42235        -0.002054     -0.005234     -0.008946
     -9.77796     -7.93221      8.42235        -0.009035      0.007095      0.015155
     -4.66739     -7.93221      2.80745        -0.005738      0.003985      0.007743
     -9.77796     -7.93221      2.80745        -0.141312     -0.072653     -0.152344
     -0.44317     -2.64407     11.22980         0.006764      0.002630     -0.004547
     -5.55374     -2.64407      0.00000         0.009440      0.001559     -0.001075
     -0.44317     -2.64407      5.61490         0.007497     -0.003545      0.003866
     -5.55374     -2.64407      5.61490         0.010183      0.000013     -0.000629
     -0.44317     -2.64407      8.42235         0.008762      0.003460      0.003307
     -5.55374     -2.64407      8.42235         0.009802     -0.000880      0.000184
     -0.44317     -2.64407      2.80745         0.005814     -0.003437     -0.001008
     -5.55374     -2.64407      2.80745         0.009080      0.000955      0.000373
     -4.66739     -7.93221     11.22980        -0.008174      0.003928     -0.007222
     -9.77796     -7.93221      0.00000        -0.048852      0.020352     -0.041333
     -4.66739     -7.93221      5.61490        -0.000383     -0.006667      0.009574
     -9.77796     -7.93221      5.61490        -0.006586     -0.014674      0.027083
     -2.23730     -1.10340      7.01863         0.002145      0.006386     -0.000311
     -7.34787     -1.10340      7.01863        -0.007346      0.011133      0.001024
     -2.23730     -1.10340      1.40373         0.001537     -0.014842      0.002030
     -7.34787     -1.10340      1.40373        -0.002447      0.005236     -0.000939
     -2.23730     -4.18474      9.82607         0.004367     -0.008535      0.000320
     -7.34787     -4.18474     -1.40373        -0.001349     -0.005033     -0.000837
     -2.23730     -4.18474      4.21117         0.002241     -0.005440     -0.000567
     -7.34787     -4.18474      4.21117        -0.003128     -0.007953      0.000522
     -2.87326     -9.47288      9.82607        -0.000976     -0.001531      0.011689
     -7.98383     -9.47288      9.82607        -0.002425     -0.003753      0.005803
     -2.87326     -9.47288      4.21117        -0.009053     -0.004637     -0.015422
     -7.98383     -9.47288      4.21117        -0.013077      0.002340     -0.012448
     -2.87326     -6.39154      7.01863        -0.007850      0.019261      0.002701
     -7.98383     -6.39154      7.01863        -0.003700      0.003358     -0.002475
     -2.87326     -6.39154     12.63353         0.001958      0.001407     -0.001395
     -7.98383     -6.39154      1.40373        -0.011223     -0.011018      0.006346
     -0.16028     -8.89223      7.00900         1.052163     -0.071094      0.316444
     -5.25331     -8.89223      7.01862        -0.020510      0.004305      0.001238
     -0.14275     -8.89223     12.63352         0.003700      0.001769     -0.022460
     -5.25331     -8.89223     12.63352        -0.019692     -0.006941      0.001148
     -0.14275     -6.97219      9.82607         0.022326     -0.035536     -0.062328
     -5.25331     -6.97219      9.82607        -0.001270      0.007797      0.009954
     -0.14275     -6.97219      4.21117         0.005629      0.021065     -0.031431
     -5.25331     -6.97219      4.21117        -0.012363      0.006740     -0.010399
     -4.96782     -1.68405     -1.40372        -0.003722      0.004547     -0.003130
    -10.07838     -1.68405     -1.40373         0.002830      0.012260     -0.004747
     -4.96782     -1.68405      4.21117        -0.002463      0.003187      0.000829
    -10.07838     -1.68405      4.21117         0.008887     -0.009004      0.005248
     -4.96782     -3.60409      7.01863        -0.001385     -0.001656      0.000111
    -10.07838     -3.60409      7.01862         0.004205     -0.004106     -0.000157
     -4.96782     -3.60409      1.40372        -0.001478     -0.006856      0.000242
    -10.07838     -3.60409      1.40372         0.003414     -0.003470      0.000046
 -----------------------------------------------------------------------------------
    total drift:                                0.004646      0.000370      0.000461
```

## Frequencies at the wave vectors that the supercell holds, in THz

(0.500, 0.000, 0.000): 0.82 1.03 1.32 1.95 2.09 2.21 2.24 2.44 2.44 2.71 3.23 3.42 3.50 3.71 3.74 3.93 4.02 4.35 4.54 4.62 5.06 5.08 5.09 5.26 5.46 5.50 5.58 6.52 6.63 6.95 7.01 7.04 7.51 7.68 9.11 10.05 10.12 10.22 10.58 10.75 11.43 11.56 11.63 11.82 15.21 15.45 16.12 16.31 20.49 20.51 24.99 26.07 28.23 28.25 28.83 29.01 29.16 29.45 29.63 29.93

(0.250, 0.500, 0.500): 1.95 1.95 1.95 1.95 2.18 2.18 2.18 2.18 3.23 3.23 3.23 3.23 3.73 3.73 3.73 3.73 4.56 4.56 4.56 4.56 5.51 5.51 5.51 5.51 6.35 6.35 6.35 6.35 6.90 6.90 6.90 6.90 8.44 8.44 8.44 8.44 10.35 10.35 10.35 10.35 11.36 11.36 11.36 11.36 15.71 15.71 15.71 15.71 24.69 24.69 24.69 24.69 28.41 28.41 28.41 28.41 29.10 29.10 29.10 29.10

Further known sources of error: the phonons' missing dipole–dipole term.
